# A molecule's splitting by DFT for S1: RbYbAu3

Its self-consistent runs, the preliminary ones and those for corrections included. Energies and band edges depend on the cutoff and k-points, and different programs and functionals share no zero. A gap that is reported also takes in k-points off these meshes
| Program | Functional | Cutoff (eV) | Cell | Å³/atom | k-points | Energy (eV) | Band edges on its mesh (eV) | Pressure (GPa) | Largest force (eV/Å) |
| --- | --- | --- | --- | --- | --- | --- | --- | --- | --- |
| Our DFT code | r2scan | 500 | Rb2Yb2Au6 | 25.519 | 12 | −113154.75041 |  | 1.166 | 0.0492 |
| Our DFT code | r2scan | 500 | Rb2Yb2Au6 | 25.993 | 36 | −113154.78651 |  | 0.008 | 0.0009 |
| Our DFT code | r2scan | 500 | Rb2Yb2Au6 | 25.993 | 72 | −113154.78800 |  | 0.010 | 0.0169 |
| Our DFT code | r2scan | 500 | Rb2Au6Yb2 | 66.699 | 20 | −113154.16912 |  | −0.549 | 0.0090 |
| Our DFT code | r2scan | 500 | O1H2 | 650.000 | 1 | −600.36901 | −7.5530 −0.3188 | −0.000 | 0.0027 |
| Our DFT code | r2scan | 500 | Rb4Au12Yb4O1H2 | 57.999 | 10 | −226908.48278 |  | −0.491 | 0.3109 |
| Our DFT code | r2scan | 500 | Rb4Au12Yb4 | 66.699 | 7 | −226308.31719 |  | −0.551 | 0.0252 |
| Our DFT code | r2scan | 500 | Rb4Au12Yb4O1H2 | 57.999 | 10 | −226908.35737 |  | −0.488 | 0.3393 |
| Our DFT code | r2scan | 500 | Rb4Au12Yb4O1H2 | 57.999 | 10 | −226908.34581 |  | −0.482 | 0.2964 |
| Our DFT code | r2scan | 500 | Rb4Au12Yb4O1H2 | 57.999 | 10 | −226908.01616 |  | −0.496 | 0.3324 |
| Our DFT code | r2scan | 500 | Rb4Au12Yb4O1H2 | 57.999 | 10 | −226908.48875 |  | −0.499 | 0.1819 |
| Our DFT code | r2scan | 500 | Rb4Au12Yb4O1H2 | 57.999 | 10 | −226908.49123 |  | −0.527 | 0.1574 |
| Our DFT code | r2scan | 500 | Rb4Au12Yb4O1H2 | 57.999 | 10 | −226908.49252 |  | −0.525 | 0.1727 |
| Our DFT code | r2scan | 500 | Rb4Au12Yb4O1H2 | 57.999 | 10 | −226908.50190 |  | −0.504 | 0.1687 |
| Our DFT code | r2scan | 500 | Rb4Au12Yb4O1H2 | 57.999 | 10 | −226908.49093 |  | −0.447 | 0.2154 |
| Our DFT code | r2scan | 500 | Rb4Au12Yb4O1H2 | 57.999 | 10 | −226908.58714 |  | −0.448 | 0.3407 |
| Our DFT code | r2scan | 500 | Rb4Au12Yb4O1H2 | 57.999 | 10 | −226908.72723 |  | −0.425 | 0.2510 |
| Our DFT code | r2scan | 500 | Rb4Au12Yb4O1H2 | 57.999 | 10 | −226908.74693 |  | −0.565 | 0.2614 |
| Our DFT code | r2scan | 500 | Rb4Au12Yb4O1H2 | 57.999 | 10 | −226908.78654 |  | −0.587 | 0.1987 |
| Our DFT code | r2scan | 500 | Rb4Au12Yb4O1H2 | 57.999 | 10 | −226908.83581 |  | −0.600 | 0.1442 |
| Our DFT code | r2scan | 500 | Rb4Au12Yb4O1H2 | 57.999 | 10 | −226908.89623 |  | −0.613 | 0.1417 |
| Our DFT code | r2scan | 500 | Rb4Au12Yb4O1H2 | 57.999 | 10 | −226908.96902 |  | −0.607 | 0.1756 |
| Our DFT code | r2scan | 500 | Rb4Au12Yb4O1H2 | 57.999 | 10 | −226909.01498 |  | −0.584 | 0.1801 |
| Our DFT code | r2scan | 500 | Rb4Au12Yb4O1H2 | 57.999 | 10 | −226909.03729 |  | −0.569 | 0.1845 |
| Our DFT code | r2scan | 500 | Rb4Au12Yb4O1H2 | 57.999 | 10 | −226909.05954 |  | −0.535 | 0.1689 |
| Our DFT code | r2scan | 500 | Rb4Au12Yb4O1H2 | 57.999 | 10 | −226909.08592 |  | −0.535 | 0.1860 |
| Our DFT code | r2scan | 500 | Rb4Au12Yb4O1H2 | 57.999 | 10 | −226909.12436 |  | −0.534 | 0.1807 |
| Our DFT code | r2scan | 500 | Rb4Au12Yb4O1H2 | 57.999 | 10 | −226909.17926 |  | −0.524 | 0.1547 |
| Our DFT code | r2scan | 500 | Rb4Au12Yb4O1H2 | 57.999 | 10 | −226909.25717 |  | −0.530 | 0.1339 |
| Our DFT code | r2scan | 500 | Rb4Au12Yb4O1H2 | 57.999 | 10 | −226909.31828 |  | −0.530 | 0.1145 |
| Our DFT code | r2scan | 500 | Rb4Au12Yb4O1H2 | 57.999 | 10 | −226909.33890 |  | −0.510 | 0.1407 |
| Our DFT code | r2scan | 500 | Rb4Au12Yb4O1H2 | 57.999 | 7 | −226909.45547 |  | −0.489 | 0.0909 |
| Our DFT code | r2scan | 500 | Rb4Au12Yb4O1H2 | 57.999 | 7 | −226908.94224 |  | −0.516 | 0.1513 |
| Our DFT code | r2scan | 500 | Rb4Au12Yb4O1H2 | 57.999 | 7 | −226909.37047 |  | −0.475 | 0.1437 |
| Our DFT code | r2scan | 500 | Rb4Au12Yb4O1H2 | 57.999 | 10 | −226909.33846 |  | −0.492 | 0.1463 |
| Our DFT code | r2scan | 500 | Rb4Au12Yb4O1H2 | 57.999 | 7 | −226909.33906 |  | −0.511 | 0.1290 |
| Our DFT code | r2scan | 500 | Rb4Au12Yb4O1H2 | 57.999 | 7 | −226909.46262 |  | −0.500 | 0.0878 |
| Our DFT code | r2scan | 500 | Rb4Au12Yb4O1H2 | 57.999 | 7 | −226909.37593 |  | −0.510 | 0.0484 |
| Our DFT code | r2scan | 500 | Rb4Au12Yb4O1H2 | 57.999 | 10 | −226909.02957 |  | −0.437 | 0.2270 |
| Our DFT code | r2scan | 500 | Rb4Au12Yb4O1H2 | 57.999 | 20 | −226908.49194 |  | −0.514 | 0.1807 |
| Our DFT code | r2scan | 500 | Rb4Au12Yb4 | 66.699 | 13 | −226308.32771 |  | −0.533 | 0.0134 |
| Our DFT code | r2scan | 500 | Rb4Au12Yb4 | 66.699 | 10 | −226308.31662 |  | −0.553 | 0.0360 |
| Our DFT code | r2scan | 500 | Rb4Au12Yb4O1H2 | 57.999 | 13 | −226909.48278 |  | −0.485 | 0.0861 |
| Our DFT code | r2scan | 500 | Rb4Au12Yb4O1H2 | 57.999 | 20 | −226909.03341 |  | −0.423 | 0.2402 |
